# Powder patterns and thermal motion: Cs16ScGaFeCoH28, polymorph S217

DFT here is VASP in r²SCAN+rVV10.

The nominal charges in Cs16ScGaFeCoH28 are Cs +1, Sc +3, Ga +3, Fe +3, Co +3 and H -1.

Conventional cell of polymorph S217 in DFT, without thermal expansion
| Space group | a (Å) | b | c | α (°) | β | γ |
| --- | --- | --- | --- | --- | --- | --- |
| P1 | 10.888 | 11.011 | 11.424 | 118.5 | 97.1 | 111.2 |

Its highest X-ray peaks from 2θ = 3.1° to 70°, simulated for a wavelength of 1.5406 Å and lines 0.12° wide, each given by the reflection that adds the most at its top, and how far the learned potential's own cell would shift that
| h k l | d (Å) | 2θ (°) | Peak's height (highest = 100) | Shift in 2θ (°) |
| --- | --- | --- | --- | --- |
| 2 1 −1 | 3.970 | 22.37 | 78 | −0.12 |
| 2 0 1 | 3.720 | 23.90 | 53 | −0.07 |
| 2 −2 2 | 3.685 | 24.13 | 100 | −0.18 |
| −2 2 1 | 3.633 | 24.48 | 90 | −0.06 |
| 0 3 −3 | 3.162 | 28.20 | 64 | −0.25 |
| 0 0 3 | 3.122 | 28.57 | 70 | 0.00 |

Mean square displacements in S217 at 300 K, in the learned potential (Å²)
| H | Sc | Fe | Co | Ga | Cs |
| --- | --- | --- | --- | --- | --- |
| 0.0657 | 0.0203 | 0.0251 | 0.0228 | 0.0713 | 0.0470 |

Limits and warnings
Texture, absorption, anomalous scattering and diffuse scattering are left out.
No thermal expansion could be calculated for S217, so its cell is the static one, and a warm sample's lines would shift.
The neutron pattern is the nuclei's alone, with no magnetic lines.
In S217 53% of the rms force at 300 K isn't harmonic, so its values at that temperature and above are rough.
For Sc in S217 48% of the rms force isn't harmonic at 100 K, so that element's motion is rough from there.
No separate long-range electric term is added to the phonons, so the splitting of longitudinal from transverse optical modes is missing at Γ and rough near it.
Ordinary hydrogen gives neutrons a large incoherent background, and the deuteride's strengths would differ.
Fluorescence from Co and Fe would raise the background at this wavelength (copper Kα₁).
